# Adsorption in HSE06 for F2-1: Y12ZnSn4

Its self-consistent runs, the preliminary ones and those for corrections included. Energies and band edges depend on the cutoff and k-points, and different programs and functionals share no zero. A gap that is reported also takes in k-points off these meshes
| Program | Functional | Cutoff (eV) | Cell | Å³/atom | k-points | Energy (eV) | Band edges on its mesh (eV) | Pressure (GPa) | Largest force (eV/Å) |
| --- | --- | --- | --- | --- | --- | --- | --- | --- | --- |
| Our DFT code | r2scan+rvv10 | 500 | Y24Zn2Sn8 | 29.161 | 7 | −147559.12747 |  | −0.089 | 0.0366 |
| Our DFT code | r2scan+rvv10 | 500 | Y24Zn2Sn8 | 29.112 | 15 | −147559.11690 |  | 0.002 | 0.0034 |
| Our DFT code | r2scan+rvv10 | 500 | Y24Zn2Sn8 | 29.112 | 32 | −147559.11318 |  | 0.004 | 0.0055 |
| Our DFT code | r2scan+rvv10 | 500 | Y24Sn8Zn2 | 67.159 | 7 | −147544.91380 |  | −0.291 | 0.4723 |
| Our DFT code | r2scan+rvv10 | 500 | Y24Sn8Zn2 | 67.159 | 7 | −147545.09130 |  | −0.413 | 0.4250 |
| Our DFT code | r2scan+rvv10 | 500 | Y24Sn8Zn2 | 67.159 | 7 | −147544.97335 |  | −0.421 | 0.4137 |
| Our DFT code | r2scan+rvv10 | 500 | Y24Sn8Zn2H1 | 65.240 | 5 | −147562.27951 |  | −0.380 | 0.4718 |
| Our DFT code | r2scan+rvv10 | 500 | Y24Sn8Zn2 | 67.159 | 4 | −147545.08064 |  | −0.413 | 0.4223 |
| Our DFT code | r2scan+rvv10 | 500 | Y24Sn8Zn2H1 | 65.240 | 5 | −147562.19788 |  | −0.476 | 0.3874 |
| Our DFT code | r2scan+rvv10 | 500 | Y24Sn8Zn2 | 67.159 | 4 | −147544.96816 |  | −0.421 | 0.4092 |
| Our DFT code | r2scan+rvv10 | 500 | Y24Sn8Zn2H1 | 65.240 | 5 | −147562.01312 |  | −0.668 | 0.4812 |
| Our DFT code | r2scan+rvv10 | 500 | Y24Sn8Zn2H1 | 65.240 | 5 | −147561.86747 |  | −0.411 | 0.5082 |
| Our DFT code | r2scan+rvv10 | 500 | Y24Sn8Zn2H1 | 65.240 | 4 | −147561.87183 |  | −0.608 | 0.5275 |
| Our DFT code | r2scan+rvv10 | 500 | Y24Sn8Zn2H1 | 65.240 | 5 | −147562.21217 |  | −0.473 | 0.3691 |
| Our DFT code | r2scan+rvv10 | 500 | Y24Sn8Zn2H1 | 65.240 | 5 | −147562.29171 |  | −0.392 | 0.4900 |
| Our DFT code | r2scan+rvv10 | 500 | Y24Sn8Zn2H1 | 65.240 | 13 | −147562.21405 |  | −0.472 | 0.3733 |
| Our DFT code | r2scan+rvv10 | 500 | Y24Sn8Zn2 | 67.159 | 9 | −147544.97408 |  | −0.421 | 0.4146 |
| Our DFT code | r2scan+rvv10 | 500 | Y24Sn8Zn2H1 | 65.240 | 13 | −147562.29916 |  | −0.392 | 0.4909 |
| Our DFT code | r2scan+rvv10 | 500 | Y24Sn8Zn2 | 67.159 | 9 | −147545.09141 |  | −0.413 | 0.4246 |
| Our DFT code | r2scan+rvv10 | 500 | H2 | 975.000 | 1 | −31.80139 | −10.7587 0.1264 | 0.000 | 0.0089 |
| Our DFT code | hse06+d4 | 420 | Y24Sn8Zn2 | 67.159 | 4 | −147302.93922 |  |  | 0.5308 |
| Our DFT code | hse06+d4 | 420 | Y24Sn8Zn2H1 | 65.240 | 5 | −147320.28896 |  |  | 0.4838 |
| Our DFT code | r2scan+rvv10 | 500 | Y24Sn8Zn2H1 | 65.240 | 5 | −147562.21217 |  |  | 0.3691 |
| Our DFT code | r2scan+rvv10 | 500 | Y24Sn8Zn2H1 | 65.240 | 13 | −147562.21405 |  |  | 0.3733 |
| Our DFT code | r2scan+rvv10 | 500 | Y24Sn8Zn2 | 67.159 | 4 | −147544.96816 |  |  | 0.4092 |
| Our DFT code | r2scan+rvv10 | 500 | Y24Sn8Zn2 | 67.159 | 9 | −147544.97408 |  |  | 0.4146 |
| Our DFT code | hse06+d4 | 420 | H2 | 975.000 | 1 | −31.79663 | −11.5705 −0.0797 |  | 0.1289 |
